# A shear to the peak of the stress for F1-1: Ti2Sn3S7O28

Its self-consistent runs, the preliminary ones and those for corrections included. Energies and band edges depend on the cutoff and k-points, and different programs and functionals share no zero. A gap that is reported also takes in k-points off these meshes
| Program | Functional | Cutoff (eV) | Cell | Å³/atom | k-points | Energy (eV) | Band edges on its mesh (eV) | Pressure (GPa) | Largest force (eV/Å) |
| --- | --- | --- | --- | --- | --- | --- | --- | --- | --- |
| Our DFT code | r2scan+rvv10 | 500 | Ti2Sn3S7O28 | 13.740 | 11 | −45360.82669 | 3.9528 6.1994 | 0.001 | 0.0029 |
| Our DFT code | r2scan+rvv10 | 500 | Ti2Sn3S7O28 | 13.740 | 43 | −45360.82679 | 3.9547 6.1995 | 0.001 | 0.0030 |
| Our DFT code | r2scan+rvv10 | 500 | Ti2Sn3S7O28 | 13.740 | 16 | −45360.81969 | 3.9380 6.2047 | −0.008 | 0.0008 |
| Our DFT code | r2scan+rvv10 | 500 | Ti2Sn3S7O28 | 13.878 | 16 | −45360.80693 | 3.7888 6.0728 | −0.344 | 0.0015 |
| Our DFT code | r2scan+rvv10 | 500 | Ti2Sn3S7O28 | 13.878 | 16 | −45360.81192 | 3.7886 6.1049 | −0.238 | 0.0014 |
| Our DFT code | r2scan+rvv10 | 500 | Ti2Sn3S7O28 | 13.878 | 16 | −45360.80829 | 3.7847 6.0954 | −0.393 | 0.0021 |
| Our DFT code | r2scan+rvv10 | 500 | Ti2Sn3S7O28 | 13.740 | 16 | −45360.81858 | 3.9095 6.2069 | −0.015 | 0.0019 |
| Our DFT code | r2scan+rvv10 | 500 | Ti2Sn3S7O28 | 13.740 | 16 | −45360.81867 | 3.9356 6.2011 | 0.010 | 0.0019 |
| Our DFT code | r2scan+rvv10 | 500 | Ti2Sn3S7O28 | 13.728 | 16 | −45360.82039 | 3.9415 6.2145 | 0.001 | 0.0013 |
| Our DFT code | r2scan+rvv10 | 500 | Ti2Sn3S7O28 | 13.690 | 16 | −45360.73411 | 3.9280 6.2379 | 0.065 | 0.0021 |
| Our DFT code | r2scan+rvv10 | 500 | Ti2Sn3S7O28 | 13.737 | 16 | −45360.73464 | 3.8833 6.2021 | −0.008 | 0.0012 |
| Our DFT code | r2scan+rvv10 | 500 | Ti2Sn3S7O28 | 13.731 | 16 | −45360.73484 | 3.8867 6.2064 | −0.002 | 0.0010 |
| Our DFT code | r2scan+rvv10 | 500 | Ti2Sn3S7O28 | 13.734 | 16 | −45360.48813 | 3.8872 6.1976 | 0.184 | 0.0022 |
| Our DFT code | r2scan+rvv10 | 500 | Ti2Sn3S7O28 | 13.828 | 16 | −45360.49613 | 3.7902 6.1132 | −0.031 | 0.0013 |
| Our DFT code | r2scan+rvv10 | 500 | Ti2Sn3S7O28 | 13.813 | 16 | −45360.49621 | 3.8069 6.1252 | −0.004 | 0.0019 |
| Our DFT code | r2scan+rvv10 | 500 | Ti2Sn3S7O28 | 13.895 | 16 | −45360.12753 | 3.7878 6.0515 | 0.052 | 0.0018 |
| Our DFT code | r2scan+rvv10 | 500 | Ti2Sn3S7O28 | 13.929 | 16 | −45360.12756 | 3.7539 6.0276 | 0.002 | 0.0014 |
| Our DFT code | r2scan+rvv10 | 500 | Ti2Sn3S7O28 | 14.045 | 16 | −45359.65848 | 3.7084 5.9482 | 0.101 | 0.0007 |
| Our DFT code | r2scan+rvv10 | 500 | Ti2Sn3S7O28 | 14.077 | 16 | −45359.66630 | 3.6591 5.9349 | 0.110 | 0.0018 |
| Our DFT code | r2scan+rvv10 | 500 | Ti2Sn3S7O28 | 14.187 | 16 | −45359.68767 | 3.4999 5.8805 | 0.082 | 0.0018 |
| Our DFT code | r2scan+rvv10 | 500 | Ti2Sn3S7O28 | 14.299 | 16 | −45359.69059 | 3.3629 5.8151 | −0.094 | 0.0007 |
| Our DFT code | r2scan+rvv10 | 500 | Ti2Sn3S7O28 | 14.224 | 16 | −45359.69690 | 3.4432 5.8655 | 0.007 | 0.0014 |
| Our DFT code | r2scan+rvv10 | 500 | Ti2Sn3S7O28 | 14.187 | 16 | −45359.69789 | 3.4773 5.8882 | 0.029 | 0.0011 |
| Our DFT code | r2scan+rvv10 | 500 | Ti2Sn3S7O28 | 14.186 | 16 | −45359.69865 | 3.4793 5.8844 | 0.010 | 0.0019 |
| Our DFT code | r2scan+rvv10 | 500 | Ti2Sn3S7O28 | 14.192 | 16 | −45359.69914 | 3.4748 5.8790 | −0.000 | 0.0009 |
| Our DFT code | r2scan+rvv10 | 500 | Ti2Sn3S7O28 | 13.871 | 16 | −45360.32693 | 3.7747 6.0759 | −0.002 | 0.0022 |
| Our DFT code | r2scan+rvv10 | 500 | Ti2Sn3S7O28 | 13.987 | 16 | −45359.90233 | 3.7365 5.9826 | 0.015 | 0.0010 |
| Our DFT code | r2scan+rvv10 | 500 | Ti2Sn3S7O28 | 13.994 | 16 | −45359.90312 | 3.7280 5.9788 | 0.005 | 0.0010 |
| Our DFT code | r2scan+rvv10 | 500 | Ti2Sn3S7O28 | 13.961 | 16 | −45360.01811 | 3.7418 6.0026 | −0.000 | 0.0022 |
| Our DFT code | r2scan+rvv10 | 500 | Ti2Sn3S7O28 | 14.027 | 16 | −45359.78387 | 3.7114 5.9581 | 0.030 | 0.0021 |
| Our DFT code | r2scan+rvv10 | 500 | Ti2Sn3S7O28 | 14.037 | 16 | −45359.78505 | 3.6976 5.9527 | 0.018 | 0.0017 |
| Our DFT code | r2scan+rvv10 | 500 | Ti2Sn3S7O28 | 14.044 | 16 | −45359.78579 | 3.6838 5.9484 | 0.005 | 0.0020 |
| Our DFT code | r2scan+rvv10 | 500 | Ti2Sn3S7O28 | 14.047 | 16 | −45359.78608 | 3.6662 5.9485 | 0.004 | 0.0017 |
| Our DFT code | r2scan+rvv10 | 500 | Ti2Sn3S7O28 | 14.054 | 16 | −45359.78670 | 3.6277 5.9489 | 0.000 | 0.0012 |
| Our DFT code | r2scan+rvv10 | 500 | Ti2Sn3S7O28 | 14.054 | 16 | −45359.78693 | 3.6194 5.9509 | 0.002 | 0.0021 |
| Our DFT code | r2scan+rvv10 | 500 | Ti2Sn3S7O28 | 14.054 | 16 | −45359.78707 | 3.6214 5.9513 | 0.007 | 0.0019 |
